# Excerpts of the magnetic runs: CoSn4S2N2O12 (part 4 of 4)

These runs are our DFT code's, and start from VASP's structure. Unless another functional is named they are based on r²SCAN, with a Hubbard U where the polymorph has one.

The nominal charges in CoSn4S2N2O12 are Co +2, Sn +4, S +6, N -3 and O -2.

Our DFT code, HSE06, polymorph S4, the lowest order, run in supercell 101/011/002
Crystal: 84 atoms, lattice volume = 1162.142 Å³
Magnetization: 0.0000 μB (334.0000 up, 334.0000 down)
Absolute magnetization: 11.8967 μB (∫|ρ↑−ρ↓|, with the PAW one-centre terms)
E sigma→0 (E₀):  -154453.288449 eV

Our DFT code, HSE06, polymorph S4, a rival (ud in 100/010/001), run in supercell 101/011/002
Crystal: 84 atoms, lattice volume = 1162.142 Å³
Magnetization: 0.0000 μB (334.0000 up, 334.0000 down)
Absolute magnetization: 11.7581 μB (∫|ρ↑−ρ↓|, with the PAW one-centre terms)
E sigma→0 (E₀):  -154453.282592 eV

That rival above the lowest order, polymorph S4. It is the closest among the orders that fit one supercell with the lowest, kept their moments before the hybrid and differ from it in the fitted pairs' alignments. The hybrid's difference is rounded to a hundredth of a meV
functional  meV a primitive cell
r²SCAN+U    1.688
HSE06       2.930
other orders that lie below that rival in r²SCAN+U and weren't run in HSE06: 1, the nearest within 1.141 meV of the lowest

Classical Monte Carlo on the fitted couplings, without anisotropy, polymorph S4. Those that aren't determined keep the damped fit's own values. The order parameter m is the root of the spins' share in their strongest wavevector, and the other columns are the largest cell's. χ is from the net moment's mean square with nothing subtracted, so in a cell with a net moment it grows with the cell
T (K)  m, 320 spins  m, 1120 spins  m, 4224 spins  C (k_B a spin)  χ (μB/T a spin)  net moment / saturation  wavevector
0.967  0.864         0.698          0.633          1.18            0.0258           0.002                    0.5 0.5 0.167
1.28   0.802         0.794          0.661          1.08            0.0313           0.002                    0.5 0.5 0.167
1.7    0.823         0.650          0.541          1.07            0.0288           0.003                    0.5 0.5 0.333
2.11   0.796         0.672          0.551          1.19            0.0283           0.003                    0.5 0.5 0.333
2.79   0.687         0.693          0.595          1.24            0.0305           0.003                    0.5 0.5 0.333
3.71   0.678         0.607          0.451          1.19            0.032            0.004                    0.5 0.5 0.333
4.92   0.570         0.465          0.391          1.29            0.0339           0.005                    0.5 0.5 0.167
6.09   0.444         0.359          0.222          1.23            0.0313           0.005                    0.5 0.5 0.333
8.08   0.282         0.185          0.110          0.89            0.0356           0.006                    0.5 0.5 0.167
10     0.231         0.145          0.085          0.79            0.0344           0.007                    0.455 0.5 0.833
13.3   0.202         0.122          0.069          0.49            0.0361           0.008                    0.5 0.438 0.167

Peaks in that Monte Carlo, polymorph S4
spins  peak of m's variance (K)  maximum of smoothed C (K)  its height (k_B a spin)
320    2.25                      7.01                       1.48
1120   3.67                      6.09                       1.43
4224   3.16                      6.53                       1.44
peak of m's variance for 8 sets of couplings drawn from the fit's errors, each cooled through half as many temperatures, 320 spins (K): 2.91, 3.16, 0.87, 0.91, 0.9, 0.91, 0.93, 2.57
their standard deviation (K): 1.03
m at the lowest temperature (0.477 K), from the smallest cell to the largest: 0.874, 0.776, 0.685
the largest cell's strongest wavevector at the 28 temperatures below the peak: 0.5 0.5 0 at 10; 0.5 0.5 0.167 at 8; 0.5 0.5 0.333 at 7; 0.5 0.5 0.5 at 3
its highest m there: 0.723
changes of that wavevector where m > 0.7: 0.78–1.04 K, [0.5, 0.5, 0.0] to [0.5, 0.5, 0.167]

The lowest order after its own relaxation in r²SCAN+U+D4, polymorph S4. A supercell has its own k-mesh, so this energy doesn't compare with the primitive cell's
state         atoms  volume (Å³ an atom)  space group  E (eV)         gap (eV)  moments (μB)
lowest order  84     13.841               P1           -154754.09991  1.398     Co +2.54,+2.51,-2.54,-2.51


Our DFT code, the lowest of the runs with spin–orbit coupling, polymorph S4. Fully relativistic potentials give this energy a zero of its own.
  R²SCAN+U gives a shell that isn't half full too little orbital moment, in an f shell by several times, so its orbital and total
  moments here are unreliable
Magnetization: |M| = 0.0000 μB,  M = (-0.0000, +0.0000, -0.0000) μB
E sigma→0 (E₀):  -154573.866252 eV
--- Hubbard shell moments (per corrected site; Tr N in electrons; μ in μ_B) ---
  shell 0 (Co): Tr N=7.2180  μ_S=(+1.0980, +0.0778, +2.5070)  μ_L=(+0.0438, +0.0038, +0.0916)  μ=(+1.1419, +0.0816, +2.5987)
  shell 1 (Co): Tr N=7.2293  μ_S=(+1.0910, +0.0773, +2.4909)  μ_L=(+0.0440, +0.0051, +0.0913)  μ=(+1.1351, +0.0824, +2.5822)
  shell 2 (Co): Tr N=7.2180  μ_S=(-1.0980, -0.0778, -2.5070)  μ_L=(-0.0438, -0.0038, -0.0916)  μ=(-1.1419, -0.0816, -2.5987)
  shell 3 (Co): Tr N=7.2293  μ_S=(-1.0910, -0.0773, -2.4909)  μ_L=(-0.0440, -0.0051, -0.0913)  μ=(-1.1351, -0.0824, -2.5822)



Our DFT code, high-frequency dielectric tensor by linear response in HSE06, polymorph S4, and the hybrid's share of exact exchange
  3.299   -0.003   -0.006
 -0.003    3.515    0.031
 -0.006    0.031    2.960
3 / trace = 3 / 9.774 = 0.307
Our DFT code warned that the k-mesh looks too coarse for this response.

On the structure relaxed in r2SCAN+EpsX+D4, polymorph S4 (84 atoms, P1, 13.481 Å³ an atom). The gaps are between the points of a coarse k-mesh, and so are upper limits
method and order                E (eV)         gap (eV)  net moment (μB)  moments (μB)
r2SCAN+EpsX+D4, lowest order    -154719.97697  3.712     0.0              Co +2.57,+2.53,-2.57,-2.53
r2SCAN+EpsX+D4, parallel spins  -154719.96579  3.764     12.0             Co +2.57,+2.54,+2.57,+2.54
HSE06+D4, lowest order          -154469.44637  2.13      0.0              Co +2.50,+2.47,-2.50,-2.47

The lowest order's own cell after that relaxation, and its moments over 0.3 μB, polymorph S4
a =  -4.6235   6.3756   0.0002  (Å; length 7.876)
b =  -4.6681  -6.3632  -0.0153  (Å; length 7.892)
c =  -3.8583   0.0427  19.1273  (Å; length 19.513)
element  fractional position   moment (μB)
Co       0.2805 0.5655 0.3957  +2.56
Co       0.0392 0.8012 0.3905  +2.53
Co       0.7805 0.0655 0.3957  -2.56
Co       0.5392 0.3012 0.3905  -2.53

Starting structure, polymorph S5, from a relaxation in r²SCAN+rVV10 that didn't meet its tolerances
atoms  volume (Å³ an atom)
42     13.586

Our DFT code, linear response in r²SCAN+U, polymorph S5, in a first state, with U in = Co 4.0 eV, cell repeated 2×1×1
Crystal: 84 atoms, lattice volume = 1141.248 Å³
Co (atom 32 and its equivalents): n₀ = 7.2350, χ₀ = -0.0886 eV⁻¹, χ = -0.0615 eV⁻¹, U = 4.963 eV
Co (atom 33 and its equivalents): n₀ = 7.2608, χ₀ = -0.0858 eV⁻¹, χ = -0.0615 eV⁻¹, U = 4.598 eV

Our DFT code, linear response in r²SCAN+U, polymorph S5, in the lowest state of the search below, with U in = Co 4.78 eV, cell repeated 2×1×1
Crystal: 84 atoms, lattice volume = 1141.248 Å³
Co (atom 32 and its equivalents): n₀ = 7.2184, χ₀ = -0.0780 eV⁻¹, χ = -0.0565 eV⁻¹, U = 4.880 eV
Co (atom 33 and its equivalents): n₀ = 7.2426, χ₀ = -0.0767 eV⁻¹, χ = -0.0570 eV⁻¹, U = 4.523 eV

U by element, polymorph S5. The U used comes from the state before the last search, as the mean over that element's sites, and the last column is how far it moves when recalculated in that search's lowest state
element  U used (eV)  from             change (eV)
Co       4.78         linear response  -0.08

Occupation-matrix control in r²SCAN+U, polymorph S5, Co with 7 electrons: 12 of 12 starts converged (the shell has 10 high-spin fillings), and the lowest 10 are listed
start                            above lowest (eV an ion)  gap (eV)  moments (μB)
↑ z2 xz yz x2-y2 xy, ↓ yz xy     0.0000                    1.34      Co +2.54,+2.47
↑ z2 xz yz x2-y2 xy, ↓ xz x2-y2  0.0000                    1.34      Co +2.54,+2.47
↑ z2 xz yz x2-y2 xy, ↓ yz x2-y2  0.0000                    1.34      Co +2.54,+2.47
↑ z2 xz yz x2-y2 xy, ↓ z2 xz     0.0000                    1.34      Co +2.54,+2.47
↑ z2 xz yz x2-y2 xy, ↓ xz xy     0.0008                    1.34      Co +2.54,+2.47
↑ z2 xz yz x2-y2 xy, ↓ z2 x2-y2  0.0213                    1.35      Co +2.53,+2.47
↑ z2 xz yz x2-y2 xy, ↓ x2-y2 xy  0.0214                    1.35      Co +2.53,+2.47
↑ z2 xz yz x2-y2 xy, ↓ xz yz     0.0217                    1.34      Co +2.53,+2.47
↑ z2 xz yz x2-y2 xy, ↓ z2 yz     0.0258                    1.37      Co +2.53,+2.47
↑ z2 xz yz xy, ↓ xz yz xy        0.3665                    1.40      Co +0.97,+2.47

Our DFT code, U-ramping in r²SCAN+U, polymorph S5 (some columns)
ramp step   1: up U = 0.0000 eV  F+E_penalty+E_count = -77374.88157117 eV  (n_scf = 54, accepted)
ramp step   2: up U = 0.2500 eV  F+E_penalty+E_count = -77374.76516213 eV  (n_scf = 24, accepted)
ramp step   3: up U = 0.5000 eV  F+E_penalty+E_count = -77374.65213712 eV  (n_scf = 25, accepted)
ramp step   4: up U = 1.0000 eV  F+E_penalty+E_count = -77374.43536978 eV  (n_scf = 30, accepted)
ramp step   5: up U = 1.5000 eV  F+E_penalty+E_count = -77374.22987993 eV  (n_scf = 32, accepted)
ramp step   6: up U = 2.2500 eV  F+E_penalty+E_count = -77373.94062996 eV  (n_scf = 36, accepted)
ramp step   7: up U = 3.0000 eV  F+E_penalty+E_count = -77373.67194167 eV  (n_scf = 38, accepted)
ramp step   8: up U = 3.7500 eV  F+E_penalty+E_count = -77373.42186845 eV  (n_scf = 42, accepted)
ramp step   9: up U = 4.5000 eV  F+E_penalty+E_count = -77373.18883741 eV  (n_scf = 43, accepted)
ramp step  10: up U = 4.7800 eV  F+E_penalty+E_count = -77373.10593091 eV  (n_scf = 38, accepted)

The routes to the ground state at that U, polymorph S5. Each is named for its start, which the run is free to leave. The fillings tried have the nominal charge's count of electrons, or one within an electron of it. Where none of them beat the state that the search began with, an element's lowest filling is that state's
route                          E (eV)        gap (eV)  moments (μB)
lowest of all                  -77373.10593  1.343     Co +2.54,+2.47
each element's lowest filling  -77373.1057   1.343     Co +2.54,+2.47
Our code's search              -77373.07541  1.422     Co +2.53,-2.47
U-ramping                      -77373.10593  1.343     Co +2.54,+2.47

Unlike fillings after relaxation of the cell and atoms in r²SCAN+U+D4, polymorph S5. The spin orders are calculated on filling 1
state                      atoms  volume (Å³ an atom)  space group  E (eV)        gap (eV)  moments (μB)
filling 1                  42     13.902               P1           -77376.91823  1.448     Co +2.55,+2.52
filling 2 (stopped short)  42     13.81                P1           -77376.83881  1.372     Co +2.57,+2.51
filling 3                  42     13.737               P1           -77375.3838   1.371     Co +0.96,+0.94

The same in HSE06+D4, polymorph S5
state      E (eV)        gap (eV)  moments (μB)
filling 1  -77234.70136  2.007     Co +2.52,+2.49
filling 3  -77233.39949  2.026     Co +0.94,+0.90

The primitive cell to which the supercells and wavevectors below refer, and its spins, polymorph S5
a =   4.6937   0.0045  -0.0173  (Å; length 4.694)
b =  -0.0249   6.4454   0.0542  (Å; length 6.446)
c =  -0.6518  -2.8314  19.2791  (Å; length 19.497)
element  fractional position   moment (μB)
Co       0.6316 0.2094 0.5980  +2.55
Co       0.6429 0.6883 0.6032  +2.52

Collinear spin orders in r²SCAN+U, polymorph S5: the lowest 11 of 11, each against parallel spins in its own supercell (rows of the matrix on the primitive cell)
supercell    spins  above parallel (meV a primitive cell)  gap (eV)
101/011/002  uudd   -7.989                                 1.48
100/011/002  uudd   -6.956                                 1.47
100/010/001  ud     -6.468                                 1.56
101/010/002  uddu   -5.155                                 1.53
101/010/002  uudd   -4.538                                 1.48
101/011/002  uuud   -4.357                                 1.49
101/010/002  uuud   -4.267                                 1.46
100/011/002  uuud   -3.292                                 1.49
100/010/002  uuud   -3.211                                 1.41
101/011/002  uddu   -2.181                                 1.61
100/011/002  uddu   0.163                                  1.57

The order that is called the lowest from here on, polymorph S5
uudd in 101/011/002

Heisenberg fit, E = −Σ J s·s′ over pairs of unit spins within 13.5 Å, polymorph S5: 11 orders, rms energy 4.902 meV, rms miss of an order that is left out 0.434 meV
pair   distance (Å)  pairs a cell  J (meV)         error (meV)
Co–Co  3.07–3.08     1             0.721           0.076
Co–Co  3.37–3.37     1             -2.509          0.074
Co–Co  4.69–4.69     2             -0.422          0.034
Co–Co  5.58–5.73     3             -0.292          0.035
Co–Co  5.83–5.83     1             -0.591          0.082
Co–Co  6.45–6.45     2             -0.044          0.037
Co–Co  7.96–7.98     4             0.006           0.015
Co–Co  9.39–9.52     3             not determined
Co–Co  9.82–9.92     4             not determined
Co–Co  10.03–10.03   1             not determined
Co–Co  10.60–10.62   2             not determined
Co–Co  10.85–10.92   2             not determined
Co–Co  11.37–11.40   4             not determined
Co–Co  12.89–12.89   2             not determined
Co–Co  13.35–13.38   2             not determined

Our DFT code, HSE06, polymorph S5, the lowest order, run in supercell 101/011/002
Crystal: 84 atoms, lattice volume = 1167.804 Å³
Magnetization: 0.0000 μB (334.0000 up, 334.0000 down)
Absolute magnetization: 11.8993 μB (∫|ρ↑−ρ↓|, with the PAW one-centre terms)
E sigma→0 (E₀):  -154453.294000 eV

Our DFT code, HSE06, polymorph S5, a rival (ud in 100/010/001), run in supercell 101/011/002
Crystal: 84 atoms, lattice volume = 1167.804 Å³
Magnetization: 0.0000 μB (334.0000 up, 334.0000 down)
Absolute magnetization: 11.7598 μB (∫|ρ↑−ρ↓|, with the PAW one-centre terms)
E sigma→0 (E₀):  -154453.288389 eV

That rival above the lowest order, polymorph S5. It is the closest among the orders that fit one supercell with the lowest, kept their moments before the hybrid and differ from it in the fitted pairs' alignments. The hybrid's difference is rounded to a hundredth of a meV
functional  meV a primitive cell
r²SCAN+U    1.521
HSE06       2.810
other orders that lie below that rival in r²SCAN+U and weren't run in HSE06: 1, the nearest within 1.033 meV of the lowest

Classical Monte Carlo on the fitted couplings, without anisotropy, polymorph S5. Those that aren't determined keep the damped fit's own values. The order parameter m is the root of the spins' share in their strongest wavevector, and the other columns are the largest cell's. χ is from the net moment's mean square with nothing subtracted, so in a cell with a net moment it grows with the cell
T (K)  m, 320 spins  m, 1536 spins  m, 4224 spins  C (k_B a spin)  χ (μB/T a spin)  net moment / saturation  wavevector
1.02   0.731         0.811          0.541          1.11            0.0371           0.002                    0.5 0.5 0.167
1.36   0.818         0.645          0.601          0.90            0.0336           0.003                    0.5 0.5 0
1.8    0.795         0.604          0.602          0.84            0.0295           0.003                    0.5 0.5 0.333
2.23   0.707         0.599          0.551          0.98            0.0333           0.003                    0.5 0.5 0.333
2.96   0.710         0.593          0.524          1.10            0.0363           0.004                    0.5 0.5 0
3.92   0.605         0.491          0.457          1.24            0.0315           0.004                    0.5 0.5 0.333
5      0.492         0.370          0.287          1.55            0.0399           0.005                    0.5 0.5 0.167
6.44   0.325         0.201          0.135          1.17            0.0359           0.006                    0.5 0.5 0.167
8.54   0.235         0.133          0.089          0.85            0.0423           0.007                    0.455 0.5 0.5
10.6   0.208         0.113          0.074          0.62            0.0363           0.007                    0.5 0.438 0.333

Peaks in that Monte Carlo, polymorph S5
spins  peak of m's variance (K)  maximum of smoothed C (K)  its height (k_B a spin)
320    1.19                      5.21                       1.41
1536   1.36                      5.21                       1.54
4224   3.18                      4.52                       1.44
peak of m's variance for 8 sets of couplings drawn from the fit's errors, each cooled through half as many temperatures, 320 spins (K): 1.88, 1.66, 2.79, 1.69, 1.71, 2.88, 1.7, 2.57
their standard deviation (K): 0.54
m at the lowest temperature (0.438 K), from the smallest cell to the largest: 0.880, 0.713, 0.573
the largest cell's strongest wavevector at the 30 temperatures below the peak: 0.5 0.5 0.333 at 11; 0.5 0.5 0.167 at 10; 0.5 0.5 0 at 9
its highest m there: 0.683, too low to establish an order with one wavevector

The lowest order after its own relaxation in r²SCAN+U+D4, polymorph S5. A supercell has its own k-mesh, so this energy doesn't compare with the primitive cell's
state         atoms  volume (Å³ an atom)  space group  E (eV)         gap (eV)  moments (μB)
lowest order  84     13.941               P1           -154753.85832  1.436     Co +2.55,+2.52,-2.55,-2.52


Our DFT code, the lowest of the runs with spin–orbit coupling, polymorph S5. Fully relativistic potentials give this energy a zero of its own.
  R²SCAN+U gives a shell that isn't half full too little orbital moment, in an f shell by several times, so its orbital and total
  moments here are unreliable
Magnetization: |M| = 0.0000 μB,  M = (+0.0000, -0.0000, +0.0000) μB
E sigma→0 (E₀):  -154573.647465 eV
--- Hubbard shell moments (per corrected site; Tr N in electrons; μ in μ_B) ---
  shell 0 (Co): Tr N=7.2089  μ_S=(+1.0955, -0.0454, -2.5216)  μ_L=(+0.0437, -0.0021, -0.0922)  μ=(+1.1392, -0.0475, -2.6138)
  shell 1 (Co): Tr N=7.2183  μ_S=(+1.0894, -0.0452, -2.5076)  μ_L=(+0.0439, -0.0039, -0.0917)  μ=(+1.1333, -0.0491, -2.5993)
  shell 2 (Co): Tr N=7.2089  μ_S=(-1.0955, +0.0454, +2.5216)  μ_L=(-0.0437, +0.0021, +0.0922)  μ=(-1.1392, +0.0475, +2.6138)
  shell 3 (Co): Tr N=7.2183  μ_S=(-1.0894, +0.0452, +2.5076)  μ_L=(-0.0439, +0.0039, +0.0917)  μ=(-1.1333, +0.0491, +2.5993)



Our DFT code, high-frequency dielectric tensor by linear response in HSE06, polymorph S5, and the hybrid's share of exact exchange
  3.283   -0.002    0.019
 -0.002    3.503    0.038
  0.019    0.038    2.928
3 / trace = 3 / 9.714 = 0.309
Our DFT code warned that the k-mesh looks too coarse for this response.

On the structure relaxed in r2SCAN+EpsX+D4, polymorph S5 (84 atoms, P1, 13.574 Å³ an atom). The gaps are between the points of a coarse k-mesh, and so are upper limits
method and order                E (eV)         gap (eV)  net moment (μB)  moments (μB)
r2SCAN+EpsX+D4, lowest order    -154719.75493  3.742     0.0              Co +2.56,+2.54,-2.56,-2.54
r2SCAN+EpsX+D4, parallel spins  -154719.74365  3.796     12.0             Co +2.57,+2.54,+2.57,+2.54
HSE06+D4, lowest order          -154469.45225  2.147     0.0              Co +2.50,+2.47,-2.50,-2.47

The lowest order's own cell after that relaxation, and its moments over 0.3 μB, polymorph S5
a =  -4.6186  -6.3804   0.0068  (Å; length 7.877)
b =   4.6629  -6.3674  -0.0659  (Å; length 7.892)
c =  -0.7455   3.4999  19.2950  (Å; length 19.624)
element  fractional position   moment (μB)
Co       0.3866 0.0081 0.6003  +2.56
Co       0.1451 0.7756 0.6047  +2.54
Co       0.8866 0.5081 0.6003  -2.56
Co       0.6451 0.2756 0.6047  -2.54

Starting structure, polymorph S7, as r²SCAN+rVV10 relaxed it
atoms  volume (Å³ an atom)
42     14.154

Our DFT code, linear response in r²SCAN+U, polymorph S7, in a first state, with U in = Co 4.0 eV, cell repeated 2×1×1
Crystal: 84 atoms, lattice volume = 1188.970 Å³
Co (atom 32 and its equivalents): n₀ = 7.2473, χ₀ = -0.0815 eV⁻¹, χ = -0.0595 eV⁻¹, U = 4.533 eV
Co (atom 33 and its equivalents): n₀ = 7.2480, χ₀ = -0.0818 eV⁻¹, χ = -0.0597 eV⁻¹, U = 4.535 eV

Our DFT code, linear response in r²SCAN+U, polymorph S7, in the lowest state of the search below, with U in = Co 4.53 eV, cell repeated 2×1×1
Crystal: 84 atoms, lattice volume = 1188.970 Å³
Co (atom 32 and its equivalents): n₀ = 7.2352, χ₀ = -0.0754 eV⁻¹, χ = -0.0563 eV⁻¹, U = 4.485 eV
Co (atom 33 and its equivalents): n₀ = 7.2359, χ₀ = -0.0757 eV⁻¹, χ = -0.0565 eV⁻¹, U = 4.487 eV

U by element, polymorph S7. The U used comes from the state before the last search, as the mean over that element's sites, and the last column is how far it moves when recalculated in that search's lowest state
element  U used (eV)  from             change (eV)
Co       4.53         linear response  -0.04

Occupation-matrix control in r²SCAN+U, polymorph S7, Co with 7 electrons: 12 of 12 starts converged (the shell has 10 high-spin fillings), and the lowest 10 are listed
start                            above lowest (eV an ion)  gap (eV)  moments (μB)
↑ z2 xz yz x2-y2 xy, ↓ xz yz     0.0000                    1.44      Co +2.49,+2.49
↑ z2 xz yz x2-y2 xy, ↓ z2 xz     0.0000                    1.44      Co +2.49,+2.49
↑ z2 xz yz x2-y2 xy, ↓ z2 xy     0.0000                    1.44      Co +2.49,+2.49
↑ z2 xz yz x2-y2 xy, ↓ x2-y2 xy  0.0000                    1.44      Co +2.49,+2.49
↑ z2 xz yz x2-y2 xy, ↓ xz x2-y2  0.0001                    1.44      Co +2.49,+2.49
↑ z2 xz yz x2-y2 xy, ↓ z2 x2-y2  0.0001                    1.44      Co +2.49,+2.49
↑ z2 xz yz x2-y2 xy, ↓ yz x2-y2  0.0003                    1.44      Co +2.49,+2.49
↑ z2 xz yz x2-y2 xy, ↓ yz xy     0.3642                    1.32      Co +2.51,+2.51
↑ z2 xz yz x2-y2 xy, ↓ xz xy     0.4926                    1.54      Co +2.50,+2.49
↑ z2 xz yz x2-y2 xy, ↓ z2 yz     0.6878                    1.42      Co +2.51,+2.51

Our DFT code, U-ramping in r²SCAN+U, polymorph S7 (some columns)
ramp step   1: up U = 0.0000 eV  F+E_penalty+E_count = -77374.89898776 eV  (n_scf = 49, accepted)
ramp step   2: up U = 0.2500 eV  F+E_penalty+E_count = -77374.79137540 eV  (n_scf = 17, accepted)
ramp step   3: up U = 0.5000 eV  F+E_penalty+E_count = -77374.68667335 eV  (n_scf = 18, accepted)
ramp step   4: up U = 1.0000 eV  F+E_penalty+E_count = -77374.48528992 eV  (n_scf = 21, accepted)
ramp step   5: up U = 1.5000 eV  F+E_penalty+E_count = -77374.29370084 eV  (n_scf = 23, accepted)
ramp step   6: up U = 2.2500 eV  F+E_penalty+E_count = -77374.02293467 eV  (n_scf = 29, accepted)
ramp step   7: up U = 3.0000 eV  F+E_penalty+E_count = -77373.77034649 eV  (n_scf = 31, accepted)
ramp step   8: up U = 3.7500 eV  F+E_penalty+E_count = -77373.53440826 eV  (n_scf = 32, accepted)
ramp step   9: up U = 4.5000 eV  F+E_penalty+E_count = -77373.31388335 eV  (n_scf = 34, accepted)
ramp step  10: up U = 4.5300 eV  F+E_penalty+E_count = -77373.30536743 eV  (n_scf = 16, accepted)

The routes to the ground state at that U, polymorph S7. Each is named for its start, which the run is free to leave. The fillings tried have the nominal charge's count of electrons, or one within an electron of it. Where none of them beat the state that the search began with, an element's lowest filling is that state's
route                          E (eV)        gap (eV)  moments (μB)
lowest of all                  -77373.31409  1.455     Co +2.49,-2.48
each element's lowest filling  -77373.30523  1.442     Co +2.49,+2.49
Our code's search              -77373.31409  1.455     Co +2.49,-2.48
U-ramping                      -77373.30537  1.439     Co +2.49,+2.49

Unlike fillings after relaxation of the cell and atoms in r²SCAN+U+D4, polymorph S7. The spin orders are calculated on filling 1
state      atoms  volume (Å³ an atom)  space group  E (eV)        gap (eV)  moments (μB)
filling 1  42     13.899               P1           -77376.99421  1.429     Co +2.55,+2.51
filling 2  42     14.151               P1           -77375.33875  1.342     Co +0.92,+0.92

The same in HSE06+D4, polymorph S7
state      E (eV)        gap (eV)  moments (μB)
filling 1  -77234.70665  2.008     Co +2.53,+2.48
filling 2  -77233.39763  1.955     Co +0.88,+0.88

The primitive cell to which the supercells and wavevectors below refer, and its spins, polymorph S7
a =   4.6895   0.0079  -0.2544  (Å; length 4.696)
b =   0.0100   6.4389   0.0422  (Å; length 6.439)
c =   0.2536   3.2735  19.3399  (Å; length 19.617)
element  fractional position   moment (μB)
Co       0.2262 0.1863 0.4053  +2.55
Co       0.2145 0.6658 0.3992  +2.51

Collinear spin orders in r²SCAN+U, polymorph S7: the lowest 11 of 11, each against parallel spins in its own supercell (rows of the matrix on the primitive cell)
supercell    spins  above parallel (meV a primitive cell)  gap (eV)
101/011/002  uudd   -8.356                                 1.46
100/011/002  uudd   -7.313                                 1.45
100/010/001  ud     -6.654                                 1.54
101/010/002  uddu   -5.355                                 1.51
101/010/002  uudd   -4.676                                 1.46
101/011/002  uuud   -4.588                                 1.48
101/010/002  uuud   -4.494                                 1.44
100/011/002  uuud   -3.384                                 1.48
100/010/002  uuud   -3.299                                 1.40
101/011/002  uddu   -2.195                                 1.60
100/011/002  uddu   0.306                                  1.56

The order that is called the lowest from here on, polymorph S7
uudd in 101/011/002

Heisenberg fit, E = −Σ J s·s′ over pairs of unit spins within 13.5 Å, polymorph S7: 11 orders, rms energy 5.105 meV, rms miss of an order that is left out 0.566 meV
pair   distance (Å)  pairs a cell  J (meV)         error (meV)
Co–Co  3.07–3.07     1             0.789           0.096
Co–Co  3.37–3.37     1             -2.651          0.095
Co–Co  4.70–4.70     2             -0.446          0.044
Co–Co  5.58–5.73     3             -0.299          0.045
Co–Co  5.83–5.83     1             -0.593          0.102
Co–Co  6.44–6.44     2             -0.045          0.045
Co–Co  7.96–7.98     4             0.005           0.018
Co–Co  9.39–9.51     3             not determined
Co–Co  9.81–9.92     4             not determined
Co–Co  10.04–10.04   1             not determined
Co–Co  10.59–10.61   2             not determined
Co–Co  10.84–10.91   2             not determined
Co–Co  11.37–11.40   4             not determined
Co–Co  12.88–12.88   2             not determined
Co–Co  13.35–13.38   2             not determined

Our DFT code, HSE06, polymorph S7, the lowest order, run in supercell 101/011/002
Crystal: 84 atoms, lattice volume = 1167.476 Å³
Magnetization: 0.0000 μB (334.0000 up, 334.0000 down)
Absolute magnetization: 11.9012 μB (∫|ρ↑−ρ↓|, with the PAW one-centre terms)
E sigma→0 (E₀):  -154453.327265 eV

Our DFT code, HSE06, polymorph S7, a rival (ud in 100/010/001), run in supercell 101/011/002
Crystal: 84 atoms, lattice volume = 1167.476 Å³
Magnetization: 0.0000 μB (334.0000 up, 334.0000 down)
Absolute magnetization: 11.7610 μB (∫|ρ↑−ρ↓|, with the PAW one-centre terms)
E sigma→0 (E₀):  -154453.321264 eV

That rival above the lowest order, polymorph S7. It is the closest among the orders that fit one supercell with the lowest, kept their moments before the hybrid and differ from it in the fitted pairs' alignments. The hybrid's difference is rounded to a hundredth of a meV
functional  meV a primitive cell
r²SCAN+U    1.702
HSE06       3.000
other orders that lie below that rival in r²SCAN+U and weren't run in HSE06: 1, the nearest within 1.043 meV of the lowest

Classical Monte Carlo on the fitted couplings, without anisotropy, polymorph S7. Those that aren't determined keep the damped fit's own values. The order parameter m is the root of the spins' share in their strongest wavevector, and the other columns are the largest cell's. χ is from the net moment's mean square with nothing subtracted, so in a cell with a net moment it grows with the cell
T (K)  m, 320 spins  m, 1536 spins  m, 4224 spins  C (k_B a spin)  χ (μB/T a spin)  net moment / saturation  wavevector
0.568  0.828         0.671          0.651          1.25            0.031            0.002                    0.5 0.5 0
0.754  0.797         0.760          0.652          1.03            0.0311           0.002                    0.5 0.5 0
1      0.803         0.668          0.624          0.89            0.0294           0.002                    0.5 0.5 0.167
1.33   0.803         0.693          0.582          1.09            0.0327           0.002                    0.5 0.5 0.333
1.76   0.716         0.669          0.729          1.14            0.0294           0.003                    0.5 0.5 0.333
2.18   0.748         0.614          0.684          1.02            0.0277           0.003                    0.5 0.5 0.333
2.89   0.669         0.570          0.610          1.06            0.0336           0.004                    0.5 0.5 0.167
3.84   0.645         0.521          0.435          1.22            0.0341           0.004                    0.5 0.5 0.333
5      0.551         0.430          0.341          1.19            0.0326           0.005                    0.5 0.5 0
6.3    0.403         0.244          0.176          1.31            0.033            0.005                    0.5 0.5 0.167
8.36   0.263         0.152          0.100          0.91            0.0346           0.006                    0.5 0.5 0.333
10.3   0.223         0.122          0.079          0.71            0.0384           0.007                    0.455 0.5 0.833

Peaks in that Monte Carlo, polymorph S7
spins  peak of m's variance (K)  maximum of smoothed C (K)  its height (k_B a spin)
320    1.4                       6.76                       1.44
1536   3.53                      5.47                       1.58
4224   1.79                      4.75                       1.36
peak of m's variance for 8 sets of couplings drawn from the fit's errors, each cooled through half as many temperatures, 320 spins (K): 2.75, 6.44, 2.8, 1.82, 1.28, 1.63, 5.15, 3.08
their standard deviation (K): 1.8
m at the lowest temperature (0.46 K), from the smallest cell to the largest: 0.869, 0.649, 0.594
the largest cell's strongest wavevector at the 20 temperatures below the peak: 0.5 0.5 0 at 8; 0.5 0.5 0.167 at 6; 0.5 0.5 0.333 at 6
its highest m there: 0.801
m stays large well above the peak of its variance, so that peak may lie below the temperature at which the order is lost

The lowest order after its own relaxation in r²SCAN+U+D4, polymorph S7. A supercell has its own k-mesh, so this energy doesn't compare with the primitive cell's
state         atoms  volume (Å³ an atom)  space group  E (eV)        gap (eV)  moments (μB)
lowest order  84     13.897               P1           -154754.0077  1.413     Co +2.55,+2.51,-2.55,-2.51


Our DFT code, the lowest of the runs with spin–orbit coupling, polymorph S7. Fully relativistic potentials give this energy a zero of its own.
  R²SCAN+U gives a shell that isn't half full too little orbital moment, in an f shell by several times, so its orbital and total
  moments here are unreliable
Magnetization: |M| = 0.0000 μB,  M = (-0.0000, -0.0000, -0.0000) μB
E sigma→0 (E₀):  -154573.788590 eV
--- Hubbard shell moments (per corrected site; Tr N in electrons; μ in μ_B) ---
  shell 0 (Co): Tr N=7.2129  μ_S=(-0.9273, -0.1120, +2.5804)  μ_L=(-0.0376, -0.0052, +0.0940)  μ=(-0.9649, -0.1172, +2.6745)
  shell 1 (Co): Tr N=7.2246  μ_S=(-0.9212, -0.1113, +2.5633)  μ_L=(-0.0377, -0.0065, +0.0938)  μ=(-0.9590, -0.1178, +2.6571)
  shell 2 (Co): Tr N=7.2129  μ_S=(+0.9273, +0.1120, -2.5804)  μ_L=(+0.0376, +0.0052, -0.0940)  μ=(+0.9649, +0.1172, -2.6745)
  shell 3 (Co): Tr N=7.2246  μ_S=(+0.9212, +0.1113, -2.5633)  μ_L=(+0.0377, +0.0065, -0.0938)  μ=(+0.9590, +0.1178, -2.6571)



Our DFT code, high-frequency dielectric tensor by linear response in HSE06, polymorph S7, and the hybrid's share of exact exchange
  3.286    0.002   -0.012
  0.002    3.497   -0.005
 -0.012   -0.005    2.936
3 / trace = 3 / 9.719 = 0.309
Our DFT code warned that the k-mesh looks too coarse for this response.

On the structure relaxed in r2SCAN+EpsX+D4, polymorph S7 (84 atoms, P1, 13.531 Å³ an atom). The gaps are between the points of a coarse k-mesh, and so are upper limits
method and order                E (eV)         gap (eV)  net moment (μB)  moments (μB)
r2SCAN+EpsX+D4, lowest order    -154719.76043  3.736     0.0              Co +2.57,+2.53,-2.57,-2.53
r2SCAN+EpsX+D4, parallel spins  -154719.74977  3.788     12.0             Co +2.57,+2.54,+2.57,+2.54
HSE06+D4, lowest order          -154469.44759  2.137     0.0              Co +2.50,+2.46,-2.50,-2.46

The lowest order's own cell after that relaxation, and its moments over 0.3 μB, polymorph S7
a =  -4.6305   6.3619   0.2841  (Å; length 7.874)
b =  -4.6453  -6.3753   0.2355  (Å; length 7.892)
c =   0.2151  -3.1839  19.2158  (Å; length 19.479)
element  fractional position   moment (μB)
Co       0.6819 0.0864 0.4043  +2.57
Co       0.9241 0.8543 0.3989  +2.53
Co       0.1819 0.5864 0.4043  -2.57
Co       0.4241 0.3543 0.3989  -2.53
